# Thermal expansion and heat capacity: Co3Mo5F26, polymorph S52

The nominal charges in Co3Mo5F26 are Co +2, Mo +4 and F -1.

Thermal expansion and heat capacity of polymorph S52, from harmonic phonons in the learned potential
| At 300 K | Value | Error bar | The bar covers |
| --- | --- | --- | --- |
| Volume expansion, first order (10⁻⁶/K) | 42.3 | ±18.1 | supercell, mesh and strain; the two theories; the potential against DFT |
| Volume expansion, quasi-harmonic over volume (10⁻⁶/K) | 60.3 | ±18.3 | the two theories; the fit's range; the potential against DFT |
| Grüneisen parameter, αBV/Cv | 0.61 | ±0.26 | supercell, mesh and strain; the two theories; the potential against DFT |
| Cp (J/(K mol of atoms)) | 20.62 | ±0.16 | supercell, mesh and strain; the expansion's bar |
| Vibrational entropy (J/(K mol of atoms)) | 23.63 | ±0.38 | supercell, mesh and strain; the potential against DFT |
| Static bulk modulus (GPa) | 37.9 | ±1.2 | supercell, mesh and strain; the potential against DFT |
| Bulk modulus, quasi-harmonic over volume (GPa) | 30.3 | ±1.1 | the fit's range; the potential against DFT |
| Cp (J/(g K)) | 0.609 | ±0.005 | supercell, mesh and strain; the expansion's bar |
| Debye temperature of the hot limit, from the mean square frequency (K) | 649 | not calculated | nothing |

Linear expansion of S52 at 300 K, to first order (10⁻⁶/K)
| Run | Along a | Along b | Along c | Least principal value | Middle | Greatest |
| --- | --- | --- | --- | --- | --- | --- |
| Main | 29.1 | 2.3 | 10.8 | 2.3 | 8.0 | 32.0 |
| Repeated with other settings | 29.0 | 2.5 | 11.7 | 2.5 | 8.8 | 31.9 |

Against temperature
| T (K) | Volume expansion, first order (10⁻⁶/K) | Volume expansion, quasi-harmonic over volume (10⁻⁶/K) | Cp, first order (J/(g K)) | Bulk modulus, quasi-harmonic over volume (GPa) |
| --- | --- | --- | --- | --- |
| 100 | 19.2 | 24.6 | 0.290 | 34.8 |
| 200 | 35.7 | 46.6 | 0.505 | 32.7 |
| 300 | 42.3 | 60.3 | 0.609 | 30.3 |
| 400 | 45.3 | 72.6 | 0.662 | 27.7 |
| 600 | 47.7 | 105.2 | 0.711 | 21.8 |
| 900 | 48.9 | none | 0.740 | none |

Sources of the error bar on the first-order volume expansion of S52, added in quadrature
| Source | Arithmetic | Change (10⁻⁶/K) |
| --- | --- | --- |
| supercell, mesh and strain | 43.23 − 42.29 | 0.94 |
| the two theories | 60.34 − 42.29 | 18.05 |
| the potential against DFT | 42.29 × (0.97²/0.97 − 1) | −1.27 |

Limits and warnings
No bar covers anharmonicity beyond the quasi-harmonic level or the functional's error. The test against DFT enters only as overall ratios of the forces in a fixed cell, and strains nothing, so the potential's error can be far over these bars, most of all in the bulk modulus.
The potential has no spins, so magnetic order, its heat capacity and its coupling to the lattice are left out.
In S52 42% of the rms force at 600 K isn't harmonic, so its values at that temperature and above are rough.
For Co in S52 40% of the rms force isn't harmonic at 300 K, so that element's motion is rough from there.
No separate long-range electric term is added to the phonons, so the splitting of longitudinal from transverse optical modes is missing at Γ and rough near it.
Values above room temperature assume that the phase survives.

Wall time and hardware
The relaxation and the phonons at rest, under strain and at each volume, with their tests, in the learned potential, for S52 (34 atoms in the cell): 26 s on one H100 and 20 CPU cores, both shared with up to five other calculations.


The route over volume fits a parabola to the phonons' free energy and entropy. On the same volumes, other polynomials give:
| T (K) | Fit | Volume expansion (10⁻⁶/K) | Bulk modulus (GPa) |
| --- | --- | --- | --- |
| 600 | Parabola, as above | 105.2 | 21.8 |
| 600 | Cubic | 124.3 | 18.6 |
| 600 | Quartic | 125.7 | 18.1 |
So these quasi-harmonic values hang on the fit's order, which no bar covers. The higher orders also follow the noise more, so they
  don't replace the parabola's.